# Phonons of F4-1 in DFT: Rb3SrCaCdCl9

Calculated with VASP (r²SCAN+rVV10) and phonopy.

## The displacements

| Run | Atom | Displacement (Å) | Energy above the undisplaced cell (meV) | Restoring force over displacement (eV/Å²) | Electronic steps |
| --- | --- | --- | --- | --- | --- |
| 1 | Cl 1 | 0.0200 0.0000 −0.0000 | 0.09 | 0.892 | 17 |
| 2 | Cl 1 | −0.0086 0.0181 0.0000 | 0.62 | 5.519 | 17 |
| 3 | Cl 1 | 0.0063 0.0000 0.0190 | 0.12 | 1.036 | 16 |
| 4 | Cl 2 | 0.0200 0.0000 −0.0000 | 0.26 | 0.926 | 19 |
| 5 | Cl 2 | −0.0086 0.0181 0.0000 | 1.20 | 4.683 | 17 |
| 6 | Cl 2 | 0.0063 0.0000 0.0190 | 0.18 | 0.957 | 16 |
| 7 | Cl 3 | 0.0200 0.0000 −0.0000 | 0.17 | 0.754 | 17 |
| 8 | Cl 3 | −0.0086 0.0181 0.0000 | 1.05 | 5.680 | 18 |
| 9 | Cl 3 | 0.0063 0.0000 0.0190 | 0.18 | 0.723 | 17 |
| 10 | Cl 4 | 0.0200 0.0000 −0.0000 | 0.12 | 1.727 | 17 |
| 11 | Cl 4 | −0.0086 0.0181 0.0000 | 0.37 | 1.357 | 17 |
| 12 | Cl 4 | 0.0063 0.0000 0.0190 | 0.85 | 6.513 | 19 |
| 13 | Cl 5 | 0.0200 0.0000 −0.0000 | 1.36 | 6.768 | 17 |
| 14 | Cl 5 | −0.0086 0.0181 0.0000 | 0.48 | 2.429 | 19 |
| 15 | Cl 5 | 0.0063 0.0000 0.0190 | 0.84 | 2.210 | 17 |
| 16 | Cl 6 | 0.0200 0.0000 −0.0000 | 1.38 | 6.798 | 19 |
| 17 | Cl 6 | −0.0086 0.0181 0.0000 | 0.50 | 2.346 | 18 |
| 18 | Cl 6 | 0.0063 0.0000 0.0190 | 0.77 | 2.250 | 18 |
| 19 | Cl 7 | 0.0200 0.0000 −0.0000 | 0.64 | 1.741 | 20 |
| 20 | Cl 7 | −0.0086 0.0181 0.0000 | 0.18 | 1.416 | 17 |
| 21 | Cl 7 | 0.0063 0.0000 0.0190 | 1.79 | 6.380 | 16 |
| 22 | Cl 8 | 0.0200 0.0000 −0.0000 | 1.34 | 6.709 | 16 |
| 23 | Cl 8 | −0.0086 0.0181 0.0000 | 0.44 | 2.427 | 16 |
| 24 | Cl 8 | 0.0063 0.0000 0.0190 | 0.14 | 2.227 | 17 |
| 25 | Cl 9 | 0.0200 0.0000 −0.0000 | 0.12 | 1.700 | 19 |
| 26 | Cl 9 | −0.0086 0.0181 0.0000 | 0.40 | 1.514 | 17 |
| 27 | Cl 9 | 0.0063 0.0000 0.0190 | 0.79 | 6.490 | 17 |
| 28 | Cl 10 | 0.0200 0.0000 −0.0000 | 0.11 | 0.807 | 19 |
| 29 | Cl 10 | −0.0086 0.0181 0.0000 | 1.30 | 5.838 | 40 |
| 30 | Cl 10 | 0.0063 0.0000 0.0190 | 0.02 | 0.816 | 17 |
| 31 | Cl 11 | 0.0200 0.0000 −0.0000 | 0.12 | 0.556 | 17 |
| 32 | Cl 11 | −0.0086 0.0181 0.0000 | 1.27 | 6.344 | 18 |
| 33 | Cl 11 | 0.0063 0.0000 0.0190 | −0.08 | 0.575 | 20 |
| 34 | Cl 12 | 0.0200 0.0000 −0.0000 | 0.12 | 0.851 | 19 |
| 35 | Cl 12 | −0.0086 0.0181 0.0000 | 0.74 | 4.916 | 17 |
| 36 | Cl 12 | 0.0063 0.0000 0.0190 | 0.16 | 0.914 | 17 |
| 37 | Cl 13 | 0.0200 0.0000 −0.0000 | 1.31 | 6.618 | 20 |
| 38 | Cl 13 | −0.0086 0.0181 0.0000 | 0.49 | 2.316 | 19 |
| 39 | Cl 13 | 0.0063 0.0000 0.0190 | 0.21 | 2.107 | 16 |
| 40 | Cl 14 | 0.0200 0.0000 −0.0000 | 1.35 | 7.098 | 17 |
| 41 | Cl 14 | −0.0086 0.0181 0.0000 | 0.64 | 2.492 | 17 |
| 42 | Cl 14 | 0.0063 0.0000 0.0190 | 0.29 | 2.352 | 16 |
| 43 | Cl 15 | 0.0200 0.0000 −0.0000 | 0.27 | 1.572 | 18 |
| 44 | Cl 15 | −0.0086 0.0181 0.0000 | 0.31 | 1.453 | 17 |
| 45 | Cl 15 | 0.0063 0.0000 0.0190 | 1.24 | 6.369 | 17 |
| 46 | Cl 16 | 0.0200 0.0000 −0.0000 | 0.57 | 1.762 | 17 |
| 47 | Cl 16 | −0.0086 0.0181 0.0000 | 0.21 | 1.499 | 19 |
| 48 | Cl 16 | 0.0063 0.0000 0.0190 | 0.95 | 5.626 | 19 |
| 49 | Cl 17 | 0.0200 0.0000 −0.0000 | 0.31 | 1.605 | 19 |
| 50 | Cl 17 | −0.0086 0.0181 0.0000 | 0.29 | 1.252 | 16 |
| 51 | Cl 17 | 0.0063 0.0000 0.0190 | 1.20 | 6.606 | 17 |
| 52 | Cl 18 | 0.0200 0.0000 −0.0000 | 1.37 | 6.683 | 19 |
| 53 | Cl 18 | −0.0086 0.0181 0.0000 | 0.44 | 2.314 | 17 |
| 54 | Cl 18 | 0.0063 0.0000 0.0190 | 0.73 | 2.150 | 16 |
| 55 | Cl 19 | 0.0200 0.0000 −0.0000 | 0.22 | 0.717 | 19 |
| 56 | Cl 19 | −0.0086 0.0181 0.0000 | 1.57 | 5.766 | 17 |
| 57 | Cl 19 | 0.0063 0.0000 0.0190 | 0.07 | 0.702 | 17 |
| 58 | Cl 20 | 0.0200 0.0000 −0.0000 | 0.17 | 0.724 | 17 |
| 59 | Cl 20 | −0.0086 0.0181 0.0000 | 1.04 | 5.651 | 20 |
| 60 | Cl 20 | 0.0063 0.0000 0.0190 | 0.14 | 0.692 | 17 |
| 61 | Cl 21 | 0.0200 0.0000 −0.0000 | 0.26 | 0.922 | 16 |
| 62 | Cl 21 | −0.0086 0.0181 0.0000 | 1.21 | 4.711 | 19 |
| 63 | Cl 21 | 0.0063 0.0000 0.0190 | 0.14 | 0.989 | 16 |
| 64 | Cl 22 | 0.0200 0.0000 −0.0000 | 0.64 | 1.733 | 17 |
| 65 | Cl 22 | −0.0086 0.0181 0.0000 | 0.16 | 1.362 | 17 |
| 66 | Cl 22 | 0.0063 0.0000 0.0190 | 1.78 | 6.291 | 16 |
| 67 | Cl 23 | 0.0200 0.0000 −0.0000 | 1.34 | 6.754 | 19 |
| 68 | Cl 23 | −0.0086 0.0181 0.0000 | 0.42 | 2.437 | 17 |
| 69 | Cl 23 | 0.0063 0.0000 0.0190 | 0.16 | 2.208 | 18 |
| 70 | Cl 24 | 0.0200 0.0000 −0.0000 | 1.32 | 6.783 | 17 |
| 71 | Cl 24 | −0.0086 0.0181 0.0000 | 0.45 | 2.387 | 19 |
| 72 | Cl 24 | 0.0063 0.0000 0.0190 | 0.11 | 2.221 | 17 |
| 73 | Cl 25 | 0.0200 0.0000 −0.0000 | 0.09 | 1.717 | 17 |
| 74 | Cl 25 | −0.0086 0.0181 0.0000 | 0.39 | 1.455 | 19 |
| 75 | Cl 25 | 0.0063 0.0000 0.0190 | 0.79 | 6.607 | 16 |
| 76 | Cl 26 | 0.0200 0.0000 −0.0000 | 1.36 | 6.770 | 16 |
| 77 | Cl 26 | −0.0086 0.0181 0.0000 | 0.54 | 2.395 | 19 |
| 78 | Cl 26 | 0.0063 0.0000 0.0190 | 0.75 | 2.176 | 20 |
| 79 | Cl 27 | 0.0200 0.0000 −0.0000 | 0.61 | 1.804 | 16 |
| 80 | Cl 27 | −0.0086 0.0181 0.0000 | 0.24 | 1.530 | 18 |
| 81 | Cl 27 | 0.0063 0.0000 0.0190 | 1.72 | 6.283 | 17 |
| 82 | Cl 28 | 0.0200 0.0000 −0.0000 | 0.11 | 0.859 | 21 |
| 83 | Cl 28 | −0.0086 0.0181 0.0000 | 0.73 | 4.830 | 17 |
| 84 | Cl 28 | 0.0063 0.0000 0.0190 | 0.18 | 0.893 | 16 |
| 85 | Cl 29 | 0.0200 0.0000 −0.0000 | 0.19 | 0.998 | 17 |
| 86 | Cl 29 | −0.0086 0.0181 0.0000 | 0.97 | 4.458 | 19 |
| 87 | Cl 29 | 0.0063 0.0000 0.0190 | 0.14 | 0.931 | 17 |
| 88 | Cl 30 | 0.0200 0.0000 −0.0000 | 0.13 | 0.765 | 16 |
| 89 | Cl 30 | −0.0086 0.0181 0.0000 | 1.23 | 6.002 | 40 |
| 90 | Cl 30 | 0.0063 0.0000 0.0190 | 0.03 | 0.758 | 17 |
| 91 | Cl 31 | 0.0200 0.0000 −0.0000 | 1.32 | 6.700 | 19 |
| 92 | Cl 31 | −0.0086 0.0181 0.0000 | 0.48 | 2.307 | 17 |
| 93 | Cl 31 | 0.0063 0.0000 0.0190 | 0.73 | 2.158 | 20 |
| 94 | Cl 32 | 0.0200 0.0000 −0.0000 | 1.50 | 6.949 | 16 |
| 95 | Cl 32 | −0.0086 0.0181 0.0000 | 0.50 | 2.442 | 18 |
| 96 | Cl 32 | 0.0063 0.0000 0.0190 | 0.78 | 2.326 | 19 |
| 97 | Cl 33 | 0.0200 0.0000 −0.0000 | 0.35 | 1.621 | 16 |
| 98 | Cl 33 | −0.0086 0.0181 0.0000 | 0.32 | 1.440 | 17 |
| 99 | Cl 33 | 0.0063 0.0000 0.0190 | 1.27 | 6.311 | 16 |
| 100 | Cl 34 | 0.0200 0.0000 −0.0000 | 0.29 | 1.536 | 18 |
| 101 | Cl 34 | −0.0086 0.0181 0.0000 | 0.32 | 1.488 | 18 |
| 102 | Cl 34 | 0.0063 0.0000 0.0190 | 1.44 | 6.760 | 16 |
| 103 | Cl 35 | 0.0200 0.0000 −0.0000 | 0.13 | 1.729 | 16 |
| 104 | Cl 35 | −0.0086 0.0181 0.0000 | 0.41 | 1.605 | 19 |
| 105 | Cl 35 | 0.0063 0.0000 0.0190 | 1.34 | 5.708 | 17 |
| 106 | Cl 36 | 0.0200 0.0000 −0.0000 | 1.37 | 6.619 | 18 |
| 107 | Cl 36 | −0.0086 0.0181 0.0000 | 0.49 | 2.370 | 16 |
| 108 | Cl 36 | 0.0063 0.0000 0.0190 | 0.24 | 2.176 | 20 |
| 109 | Ca 37 | 0.0200 0.0000 −0.0000 | 1.35 | 6.597 | 16 |
| 110 | Ca 37 | −0.0086 0.0181 0.0000 | 1.10 | 6.117 | 16 |
| 111 | Ca 37 | 0.0063 0.0000 0.0190 | 1.37 | 6.360 | 17 |
| 112 | Ca 38 | 0.0200 0.0000 −0.0000 | 1.30 | 6.535 | 17 |
| 113 | Ca 38 | −0.0086 0.0181 0.0000 | 1.26 | 5.912 | 17 |
| 114 | Ca 38 | 0.0063 0.0000 0.0190 | 1.41 | 6.951 | 18 |
| 115 | Ca 39 | 0.0200 0.0000 −0.0000 | 1.30 | 6.529 | 18 |
| 116 | Ca 39 | −0.0086 0.0181 0.0000 | 1.25 | 5.871 | 18 |
| 117 | Ca 39 | 0.0063 0.0000 0.0190 | 1.33 | 6.999 | 17 |
| 118 | Ca 40 | 0.0200 0.0000 −0.0000 | 1.31 | 6.602 | 20 |
| 119 | Ca 40 | −0.0086 0.0181 0.0000 | 1.14 | 6.094 | 17 |
| 120 | Ca 40 | 0.0063 0.0000 0.0190 | 1.28 | 6.396 | 17 |
| 121 | Rb 41 | 0.0200 0.0000 −0.0000 | 0.28 | 1.342 | 17 |
| 122 | Rb 41 | −0.0086 0.0181 0.0000 | 0.34 | 1.749 | 19 |
| 123 | Rb 41 | 0.0063 0.0000 0.0190 | 0.07 | 0.457 | 16 |
| 124 | Rb 42 | 0.0200 0.0000 −0.0000 | 0.12 | 0.411 | 18 |
| 125 | Rb 42 | −0.0086 0.0181 0.0000 | 0.30 | 1.514 | 18 |
| 126 | Rb 42 | 0.0063 0.0000 0.0190 | 0.27 | 1.331 | 19 |
| 127 | Rb 43 | 0.0200 0.0000 −0.0000 | 0.06 | 0.378 | 17 |
| 128 | Rb 43 | −0.0086 0.0181 0.0000 | 0.34 | 1.554 | 19 |
| 129 | Rb 43 | 0.0063 0.0000 0.0190 | 0.25 | 1.300 | 17 |
| 130 | Rb 44 | 0.0200 0.0000 −0.0000 | 0.23 | 0.912 | 18 |
| 131 | Rb 44 | −0.0086 0.0181 0.0000 | 0.30 | 1.767 | 17 |
| 132 | Rb 44 | 0.0063 0.0000 0.0190 | 0.20 | 0.930 | 17 |
| 133 | Rb 45 | 0.0200 0.0000 −0.0000 | 0.13 | 0.881 | 19 |
| 134 | Rb 45 | −0.0086 0.0181 0.0000 | 0.37 | 1.851 | 20 |
| 135 | Rb 45 | 0.0063 0.0000 0.0190 | 0.19 | 0.924 | 19 |
| 136 | Rb 46 | 0.0200 0.0000 −0.0000 | 0.16 | 0.830 | 17 |
| 137 | Rb 46 | −0.0086 0.0181 0.0000 | 0.41 | 1.742 | 17 |
| 138 | Rb 46 | 0.0063 0.0000 0.0190 | 0.17 | 0.901 | 17 |
| 139 | Rb 47 | 0.0200 0.0000 −0.0000 | 0.05 | 0.363 | 17 |
| 140 | Rb 47 | −0.0086 0.0181 0.0000 | 0.33 | 1.626 | 17 |
| 141 | Rb 47 | 0.0063 0.0000 0.0190 | 0.27 | 1.340 | 16 |
| 142 | Rb 48 | 0.0200 0.0000 −0.0000 | 0.23 | 1.315 | 17 |
| 143 | Rb 48 | −0.0086 0.0181 0.0000 | 0.34 | 1.633 | 17 |
| 144 | Rb 48 | 0.0063 0.0000 0.0190 | 0.05 | 0.469 | 17 |
| 145 | Rb 49 | 0.0200 0.0000 −0.0000 | 0.33 | 1.360 | 19 |
| 146 | Rb 49 | −0.0086 0.0181 0.0000 | 0.34 | 1.863 | 17 |
| 147 | Rb 49 | 0.0063 0.0000 0.0190 | 0.08 | 0.463 | 17 |
| 148 | Rb 50 | 0.0200 0.0000 −0.0000 | 0.11 | 0.856 | 17 |
| 149 | Rb 50 | −0.0086 0.0181 0.0000 | 0.46 | 1.863 | 17 |
| 150 | Rb 50 | 0.0063 0.0000 0.0190 | 0.14 | 0.873 | 18 |
| 151 | Rb 51 | 0.0200 0.0000 −0.0000 | 0.18 | 0.883 | 16 |
| 152 | Rb 51 | −0.0086 0.0181 0.0000 | 0.39 | 1.687 | 16 |
| 153 | Rb 51 | 0.0063 0.0000 0.0190 | 0.17 | 0.910 | 17 |
| 154 | Rb 52 | 0.0200 0.0000 −0.0000 | 0.22 | 0.919 | 19 |
| 155 | Rb 52 | −0.0086 0.0181 0.0000 | 0.31 | 1.770 | 28 |
| 156 | Rb 52 | 0.0063 0.0000 0.0190 | 0.19 | 0.892 | 17 |
| 157 | Sr 53 | 0.0200 0.0000 −0.0000 | 1.28 | 6.473 | 17 |
| 158 | Sr 53 | −0.0086 0.0181 0.0000 | 1.34 | 6.616 | 16 |
| 159 | Sr 53 | 0.0063 0.0000 0.0190 | 1.36 | 6.590 | 19 |
| 160 | Sr 54 | 0.0200 0.0000 −0.0000 | 1.25 | 6.478 | 16 |
| 161 | Sr 54 | −0.0086 0.0181 0.0000 | 1.17 | 6.946 | 16 |
| 162 | Sr 54 | 0.0063 0.0000 0.0190 | 1.55 | 7.447 | 20 |
| 163 | Sr 55 | 0.0200 0.0000 −0.0000 | 1.33 | 6.367 | 19 |
| 164 | Sr 55 | −0.0086 0.0181 0.0000 | 1.58 | 6.888 | 17 |
| 165 | Sr 55 | 0.0063 0.0000 0.0190 | 1.41 | 6.513 | 17 |
| 166 | Sr 56 | 0.0200 0.0000 −0.0000 | 1.30 | 6.446 | 16 |
| 167 | Sr 56 | −0.0086 0.0181 0.0000 | 1.32 | 6.610 | 16 |
| 168 | Sr 56 | 0.0063 0.0000 0.0190 | 1.38 | 6.581 | 15 |
| 169 | Cd 57 | 0.0200 0.0000 −0.0000 | 1.36 | 6.752 | 17 |
| 170 | Cd 57 | −0.0086 0.0181 0.0000 | 0.89 | 4.414 | 19 |
| 171 | Cd 57 | 0.0063 0.0000 0.0190 | 1.43 | 6.972 | 16 |
| 172 | Cd 58 | 0.0200 0.0000 −0.0000 | 1.37 | 6.712 | 17 |
| 173 | Cd 58 | −0.0086 0.0181 0.0000 | 0.87 | 4.412 | 16 |
| 174 | Cd 58 | 0.0063 0.0000 0.0190 | 1.41 | 6.955 | 16 |
| 175 | Cd 59 | 0.0200 0.0000 −0.0000 | 1.43 | 7.001 | 16 |
| 176 | Cd 59 | −0.0086 0.0181 0.0000 | 1.12 | 5.226 | 16 |
| 177 | Cd 59 | 0.0063 0.0000 0.0190 | 1.28 | 6.191 | 17 |
| 178 | Cd 60 | 0.0200 0.0000 −0.0000 | 1.28 | 6.591 | 18 |
| 179 | Cd 60 | −0.0086 0.0181 0.0000 | 0.84 | 4.836 | 19 |
| 180 | Cd 60 | 0.0063 0.0000 0.0190 | 1.37 | 6.810 | 16 |
| 181 | Cl 1 | −0.0200 −0.0000 0.0000 | 0.29 | 0.895 | 18 |
| 182 | Cl 1 | 0.0086 −0.0181 −0.0000 | 1.59 | 5.466 | 16 |
| 183 | Cl 1 | −0.0063 −0.0000 −0.0190 | 0.32 | 1.031 | 17 |
| 184 | Cl 2 | −0.0200 −0.0000 0.0000 | 0.13 | 0.973 | 19 |
| 185 | Cl 2 | 0.0086 −0.0181 −0.0000 | 0.69 | 4.714 | 18 |
| 186 | Cl 2 | −0.0063 −0.0000 −0.0190 | 0.21 | 0.998 | 19 |
| 187 | Cl 3 | −0.0200 −0.0000 0.0000 | 0.14 | 0.756 | 19 |
| 188 | Cl 3 | 0.0086 −0.0181 −0.0000 | 1.26 | 5.800 | 16 |
| 189 | Cl 3 | −0.0063 −0.0000 −0.0190 | 0.12 | 0.732 | 17 |
| 190 | Cl 4 | −0.0200 −0.0000 0.0000 | 0.59 | 1.756 | 17 |
| 191 | Cl 4 | 0.0086 −0.0181 −0.0000 | 0.17 | 1.336 | 17 |
| 192 | Cl 4 | −0.0063 −0.0000 −0.0190 | 1.71 | 6.272 | 16 |
| 193 | Cl 5 | −0.0200 −0.0000 0.0000 | 1.33 | 6.632 | 19 |
| 194 | Cl 5 | 0.0086 −0.0181 −0.0000 | 0.51 | 2.436 | 17 |
| 195 | Cl 5 | −0.0063 −0.0000 −0.0190 | 0.05 | 2.213 | 16 |
| 196 | Cl 6 | −0.0200 −0.0000 0.0000 | 1.31 | 6.659 | 17 |
| 197 | Cl 6 | 0.0086 −0.0181 −0.0000 | 0.45 | 2.322 | 16 |
| 198 | Cl 6 | −0.0063 −0.0000 −0.0190 | 0.12 | 2.158 | 16 |
| 199 | Cl 7 | −0.0200 −0.0000 0.0000 | 0.06 | 1.764 | 17 |
| 200 | Cl 7 | 0.0086 −0.0181 −0.0000 | 0.40 | 1.455 | 17 |
| 201 | Cl 7 | −0.0063 −0.0000 −0.0190 | 0.83 | 6.604 | 19 |
| 202 | Cl 8 | −0.0200 −0.0000 0.0000 | 1.37 | 6.844 | 17 |
| 203 | Cl 8 | 0.0086 −0.0181 −0.0000 | 0.53 | 2.400 | 19 |
| 204 | Cl 8 | −0.0063 −0.0000 −0.0190 | 0.76 | 2.217 | 17 |
| 205 | Cl 9 | −0.0200 −0.0000 0.0000 | 0.59 | 1.786 | 18 |
| 206 | Cl 9 | 0.0086 −0.0181 −0.0000 | 0.20 | 1.409 | 16 |
| 207 | Cl 9 | −0.0063 −0.0000 −0.0190 | 1.77 | 6.278 | 16 |
| 208 | Cl 10 | −0.0200 −0.0000 0.0000 | 0.22 | 0.799 | 20 |
| 209 | Cl 10 | 0.0086 −0.0181 −0.0000 | 1.02 | 5.698 | 40 |
| 210 | Cl 10 | −0.0063 −0.0000 −0.0190 | 0.31 | 0.837 | 17 |
| 211 | Cl 11 | −0.0200 −0.0000 0.0000 | 0.11 | 0.581 | 17 |
| 212 | Cl 11 | 0.0086 −0.0181 −0.0000 | 1.27 | 6.336 | 16 |
| 213 | Cl 11 | −0.0063 −0.0000 −0.0190 | 0.31 | 0.533 | 16 |
| 214 | Cl 12 | −0.0200 −0.0000 0.0000 | 0.24 | 0.900 | 16 |
| 215 | Cl 12 | 0.0086 −0.0181 −0.0000 | 1.22 | 4.889 | 16 |
| 216 | Cl 12 | −0.0063 −0.0000 −0.0190 | 0.20 | 0.856 | 16 |
| 217 | Cl 13 | −0.0200 −0.0000 0.0000 | 1.33 | 6.563 | 18 |
| 218 | Cl 13 | 0.0086 −0.0181 −0.0000 | 0.44 | 2.329 | 17 |
| 219 | Cl 13 | −0.0063 −0.0000 −0.0190 | 0.66 | 2.148 | 18 |
| 220 | Cl 14 | −0.0200 −0.0000 0.0000 | 1.49 | 7.046 | 16 |
| 221 | Cl 14 | 0.0086 −0.0181 −0.0000 | 0.38 | 2.541 | 21 |
| 222 | Cl 14 | −0.0063 −0.0000 −0.0190 | 0.66 | 2.335 | 17 |
| 223 | Cl 15 | −0.0200 −0.0000 0.0000 | 0.38 | 1.611 | 16 |
| 224 | Cl 15 | 0.0086 −0.0181 −0.0000 | 0.26 | 1.386 | 16 |
| 225 | Cl 15 | −0.0063 −0.0000 −0.0190 | 1.28 | 6.251 | 19 |
| 226 | Cl 16 | −0.0200 −0.0000 0.0000 | 0.14 | 1.752 | 16 |
| 227 | Cl 16 | 0.0086 −0.0181 −0.0000 | 0.42 | 1.584 | 19 |
| 228 | Cl 16 | −0.0063 −0.0000 −0.0190 | 1.32 | 5.685 | 17 |
| 229 | Cl 17 | −0.0200 −0.0000 0.0000 | 0.33 | 1.542 | 17 |
| 230 | Cl 17 | 0.0086 −0.0181 −0.0000 | 0.25 | 1.380 | 18 |
| 231 | Cl 17 | −0.0063 −0.0000 −0.0190 | 1.48 | 6.779 | 17 |
| 232 | Cl 18 | −0.0200 −0.0000 0.0000 | 1.30 | 6.642 | 17 |
| 233 | Cl 18 | 0.0086 −0.0181 −0.0000 | 0.48 | 2.331 | 17 |
| 234 | Cl 18 | −0.0063 −0.0000 −0.0190 | 0.13 | 2.099 | 17 |
| 235 | Cl 19 | −0.0200 −0.0000 0.0000 | 0.06 | 0.641 | 18 |
| 236 | Cl 19 | 0.0086 −0.0181 −0.0000 | 0.76 | 5.837 | 20 |
| 237 | Cl 19 | −0.0063 −0.0000 −0.0190 | 0.21 | 0.667 | 17 |
| 238 | Cl 20 | −0.0200 −0.0000 0.0000 | 0.11 | 0.682 | 17 |
| 239 | Cl 20 | 0.0086 −0.0181 −0.0000 | 1.27 | 5.824 | 19 |
| 240 | Cl 20 | −0.0063 −0.0000 −0.0190 | 0.14 | 0.716 | 17 |
| 241 | Cl 21 | −0.0200 −0.0000 0.0000 | 0.11 | 0.911 | 20 |
| 242 | Cl 21 | 0.0086 −0.0181 −0.0000 | 0.71 | 4.783 | 17 |
| 243 | Cl 21 | −0.0063 −0.0000 −0.0190 | 0.25 | 0.937 | 18 |
| 244 | Cl 22 | −0.0200 −0.0000 0.0000 | 0.07 | 1.776 | 19 |
| 245 | Cl 22 | 0.0086 −0.0181 −0.0000 | 0.40 | 1.430 | 17 |
| 246 | Cl 22 | −0.0063 −0.0000 −0.0190 | 0.78 | 6.499 | 20 |
| 247 | Cl 23 | −0.0200 −0.0000 0.0000 | 1.36 | 6.738 | 17 |
| 248 | Cl 23 | 0.0086 −0.0181 −0.0000 | 0.55 | 2.427 | 17 |
| 249 | Cl 23 | −0.0063 −0.0000 −0.0190 | 0.72 | 2.143 | 16 |
| 250 | Cl 24 | −0.0200 −0.0000 0.0000 | 1.41 | 6.819 | 20 |
| 251 | Cl 24 | 0.0086 −0.0181 −0.0000 | 0.51 | 2.399 | 5 |
| 252 | Cl 24 | −0.0063 −0.0000 −0.0190 | 0.77 | 2.128 | 19 |
| 253 | Cl 25 | −0.0200 −0.0000 0.0000 | 0.61 | 1.805 | 17 |
| 254 | Cl 25 | 0.0086 −0.0181 −0.0000 | 0.18 | 1.345 | 16 |
| 255 | Cl 25 | −0.0063 −0.0000 −0.0190 | 1.80 | 6.321 | 17 |
| 256 | Cl 26 | −0.0200 −0.0000 0.0000 | 1.33 | 6.651 | 17 |
| 257 | Cl 26 | 0.0086 −0.0181 −0.0000 | 0.43 | 2.437 | 17 |
| 258 | Cl 26 | −0.0063 −0.0000 −0.0190 | 0.13 | 2.167 | 17 |
| 259 | Cl 27 | −0.0200 −0.0000 0.0000 | 0.13 | 1.820 | 20 |
| 260 | Cl 27 | 0.0086 −0.0181 −0.0000 | 0.40 | 1.600 | 18 |
| 261 | Cl 27 | −0.0063 −0.0000 −0.0190 | 0.85 | 6.522 | 19 |
| 262 | Cl 28 | −0.0200 −0.0000 0.0000 | 0.24 | 0.855 | 19 |
| 263 | Cl 28 | 0.0086 −0.0181 −0.0000 | 1.21 | 4.833 | 17 |
| 264 | Cl 28 | −0.0063 −0.0000 −0.0190 | 0.18 | 0.866 | 16 |
| 265 | Cl 29 | −0.0200 −0.0000 0.0000 | 0.20 | 0.935 | 17 |
| 266 | Cl 29 | 0.0086 −0.0181 −0.0000 | 0.81 | 4.419 | 18 |
| 267 | Cl 29 | −0.0063 −0.0000 −0.0190 | 0.25 | 0.952 | 17 |
| 268 | Cl 30 | −0.0200 −0.0000 0.0000 | 0.18 | 0.722 | 19 |
| 269 | Cl 30 | 0.0086 −0.0181 −0.0000 | 1.03 | 5.727 | 40 |
| 270 | Cl 30 | −0.0063 −0.0000 −0.0190 | 0.29 | 0.784 | 17 |
| 271 | Cl 31 | −0.0200 −0.0000 0.0000 | 1.37 | 6.697 | 18 |
| 272 | Cl 31 | 0.0086 −0.0181 −0.0000 | 0.44 | 2.255 | 19 |
| 273 | Cl 31 | −0.0063 −0.0000 −0.0190 | 0.15 | 2.171 | 16 |
| 274 | Cl 32 | −0.0200 −0.0000 0.0000 | 1.31 | 7.031 | 17 |
| 275 | Cl 32 | 0.0086 −0.0181 −0.0000 | 0.48 | 2.482 | 17 |
| 276 | Cl 32 | −0.0063 −0.0000 −0.0190 | 0.18 | 2.385 | 16 |
| 277 | Cl 33 | −0.0200 −0.0000 0.0000 | 0.29 | 1.539 | 17 |
| 278 | Cl 33 | 0.0086 −0.0181 −0.0000 | 0.27 | 1.457 | 17 |
| 279 | Cl 33 | −0.0063 −0.0000 −0.0190 | 1.28 | 6.412 | 17 |
| 280 | Cl 34 | −0.0200 −0.0000 0.0000 | 0.35 | 1.619 | 18 |
| 281 | Cl 34 | 0.0086 −0.0181 −0.0000 | 0.28 | 1.456 | 18 |
| 282 | Cl 34 | −0.0063 −0.0000 −0.0190 | 1.24 | 6.645 | 19 |
| 283 | Cl 35 | −0.0200 −0.0000 0.0000 | 0.57 | 1.733 | 19 |
| 284 | Cl 35 | 0.0086 −0.0181 −0.0000 | 0.23 | 1.538 | 17 |
| 285 | Cl 35 | −0.0063 −0.0000 −0.0190 | 0.93 | 5.654 | 16 |
| 286 | Cl 36 | −0.0200 −0.0000 0.0000 | 1.29 | 6.655 | 18 |
| 287 | Cl 36 | 0.0086 −0.0181 −0.0000 | 0.46 | 2.355 | 20 |
| 288 | Cl 36 | −0.0063 −0.0000 −0.0190 | 0.63 | 2.102 | 17 |
| 289 | Ca 37 | −0.0200 −0.0000 0.0000 | 1.29 | 6.599 | 16 |
| 290 | Ca 37 | 0.0086 −0.0181 −0.0000 | 1.35 | 6.115 | 18 |
| 291 | Ca 37 | −0.0063 −0.0000 −0.0190 | 1.18 | 6.345 | 19 |
| 292 | Ca 38 | −0.0200 −0.0000 0.0000 | 1.32 | 6.532 | 19 |
| 293 | Ca 38 | 0.0086 −0.0181 −0.0000 | 1.14 | 6.024 | 19 |
| 294 | Ca 38 | −0.0063 −0.0000 −0.0190 | 1.38 | 6.981 | 17 |
| 295 | Ca 39 | −0.0200 −0.0000 0.0000 | 1.32 | 6.530 | 17 |
| 296 | Ca 39 | 0.0086 −0.0181 −0.0000 | 1.13 | 5.990 | 18 |
| 297 | Ca 39 | −0.0063 −0.0000 −0.0190 | 1.47 | 6.997 | 16 |
| 298 | Ca 40 | −0.0200 −0.0000 0.0000 | 1.34 | 6.591 | 17 |
| 299 | Ca 40 | 0.0086 −0.0181 −0.0000 | 1.32 | 6.129 | 16 |
| 300 | Ca 40 | −0.0063 −0.0000 −0.0190 | 1.28 | 6.414 | 20 |
| 301 | Rb 41 | −0.0200 −0.0000 0.0000 | 0.27 | 1.333 | 22 |
| 302 | Rb 41 | 0.0086 −0.0181 −0.0000 | 0.37 | 1.797 | 17 |
| 303 | Rb 41 | −0.0063 −0.0000 −0.0190 | 0.12 | 0.452 | 17 |
| 304 | Rb 42 | −0.0200 −0.0000 0.0000 | 0.05 | 0.413 | 16 |
| 305 | Rb 42 | 0.0086 −0.0181 −0.0000 | 0.33 | 1.607 | 17 |
| 306 | Rb 42 | −0.0063 −0.0000 −0.0190 | 0.26 | 1.318 | 16 |
| 307 | Rb 43 | −0.0200 −0.0000 0.0000 | 0.10 | 0.405 | 18 |
| 308 | Rb 43 | 0.0086 −0.0181 −0.0000 | 0.31 | 1.598 | 16 |
| 309 | Rb 43 | −0.0063 −0.0000 −0.0190 | 0.28 | 1.328 | 16 |
| 310 | Rb 44 | −0.0200 −0.0000 0.0000 | 0.14 | 0.901 | 16 |
| 311 | Rb 44 | 0.0086 −0.0181 −0.0000 | 0.41 | 1.737 | 16 |
| 312 | Rb 44 | −0.0063 −0.0000 −0.0190 | 0.19 | 0.945 | 17 |
| 313 | Rb 45 | −0.0200 −0.0000 0.0000 | 0.23 | 0.889 | 19 |
| 314 | Rb 45 | 0.0086 −0.0181 −0.0000 | 0.37 | 1.851 | 17 |
| 315 | Rb 45 | −0.0063 −0.0000 −0.0190 | 0.19 | 0.930 | 17 |
| 316 | Rb 46 | −0.0200 −0.0000 0.0000 | 0.19 | 0.837 | 18 |
| 317 | Rb 46 | 0.0086 −0.0181 −0.0000 | 0.29 | 1.690 | 18 |
| 318 | Rb 46 | −0.0063 −0.0000 −0.0190 | 0.19 | 0.906 | 16 |
| 319 | Rb 47 | −0.0200 −0.0000 0.0000 | 0.10 | 0.358 | 18 |
| 320 | Rb 47 | 0.0086 −0.0181 −0.0000 | 0.32 | 1.615 | 16 |
| 321 | Rb 47 | −0.0063 −0.0000 −0.0190 | 0.27 | 1.350 | 17 |
| 322 | Rb 48 | −0.0200 −0.0000 0.0000 | 0.30 | 1.322 | 17 |
| 323 | Rb 48 | 0.0086 −0.0181 −0.0000 | 0.35 | 1.695 | 19 |
| 324 | Rb 48 | −0.0063 −0.0000 −0.0190 | 0.14 | 0.448 | 15 |
| 325 | Rb 49 | −0.0200 −0.0000 0.0000 | 0.22 | 1.339 | 17 |
| 326 | Rb 49 | 0.0086 −0.0181 −0.0000 | 0.41 | 1.882 | 21 |
| 327 | Rb 49 | −0.0063 −0.0000 −0.0190 | 0.10 | 0.456 | 16 |
| 328 | Rb 50 | −0.0200 −0.0000 0.0000 | 0.23 | 0.863 | 19 |
| 329 | Rb 50 | 0.0086 −0.0181 −0.0000 | 0.28 | 1.782 | 19 |
| 330 | Rb 50 | −0.0063 −0.0000 −0.0190 | 0.21 | 0.877 | 17 |
| 331 | Rb 51 | −0.0200 −0.0000 0.0000 | 0.18 | 0.878 | 16 |
| 332 | Rb 51 | 0.0086 −0.0181 −0.0000 | 0.29 | 1.678 | 17 |
| 333 | Rb 51 | −0.0063 −0.0000 −0.0190 | 0.20 | 0.885 | 16 |
| 334 | Rb 52 | −0.0200 −0.0000 0.0000 | 0.16 | 0.918 | 19 |
| 335 | Rb 52 | 0.0086 −0.0181 −0.0000 | 0.37 | 1.651 | 16 |
| 336 | Rb 52 | −0.0063 −0.0000 −0.0190 | 0.17 | 0.892 | 16 |
| 337 | Sr 53 | −0.0200 −0.0000 0.0000 | 1.31 | 6.468 | 20 |
| 338 | Sr 53 | 0.0086 −0.0181 −0.0000 | 1.30 | 6.582 | 16 |
| 339 | Sr 53 | −0.0063 −0.0000 −0.0190 | 1.29 | 6.608 | 17 |
| 340 | Sr 54 | −0.0200 −0.0000 0.0000 | 1.35 | 6.475 | 18 |
| 341 | Sr 54 | 0.0086 −0.0181 −0.0000 | 1.62 | 6.990 | 17 |
| 342 | Sr 54 | −0.0063 −0.0000 −0.0190 | 1.42 | 7.440 | 16 |
| 343 | Sr 55 | −0.0200 −0.0000 0.0000 | 1.23 | 6.378 | 16 |
| 344 | Sr 55 | 0.0086 −0.0181 −0.0000 | 1.18 | 6.921 | 18 |
| 345 | Sr 55 | −0.0063 −0.0000 −0.0190 | 1.20 | 6.521 | 16 |
| 346 | Sr 56 | −0.0200 −0.0000 0.0000 | 1.28 | 6.449 | 17 |
| 347 | Sr 56 | 0.0086 −0.0181 −0.0000 | 1.31 | 6.564 | 17 |
| 348 | Sr 56 | −0.0063 −0.0000 −0.0190 | 1.25 | 6.563 | 17 |
| 349 | Cd 57 | −0.0200 −0.0000 0.0000 | 1.35 | 6.759 | 17 |
| 350 | Cd 57 | 0.0086 −0.0181 −0.0000 | 0.89 | 4.429 | 17 |
| 351 | Cd 57 | −0.0063 −0.0000 −0.0190 | 1.37 | 7.002 | 17 |
| 352 | Cd 58 | −0.0200 −0.0000 0.0000 | 1.33 | 6.782 | 15 |
| 353 | Cd 58 | 0.0086 −0.0181 −0.0000 | 0.89 | 4.405 | 18 |
| 354 | Cd 58 | −0.0063 −0.0000 −0.0190 | 1.36 | 6.866 | 21 |
| 355 | Cd 59 | −0.0200 −0.0000 0.0000 | 1.39 | 7.067 | 17 |
| 356 | Cd 59 | 0.0086 −0.0181 −0.0000 | 0.98 | 5.222 | 16 |
| 357 | Cd 59 | −0.0063 −0.0000 −0.0190 | 1.20 | 6.123 | 16 |
| 358 | Cd 60 | −0.0200 −0.0000 0.0000 | 1.36 | 6.563 | 19 |
| 359 | Cd 60 | 0.0086 −0.0181 −0.0000 | 1.08 | 4.725 | 17 |
| 360 | Cd 60 | −0.0063 −0.0000 −0.0190 | 1.34 | 6.703 | 16 |

## The run that the report quotes

```
DAV:  11    -0.741741913682E+03    0.78018E-04   -0.51779E-04   968   0.447E-02    0.110E+00
DAV:  12    -0.741741844155E+03    0.69527E-04   -0.44531E-05   896   0.228E-02    0.920E-01
DAV:  13    -0.741741697004E+03    0.14715E-03   -0.53685E-05   808   0.314E-02    0.633E-01
DAV:  14    -0.741741515940E+03    0.18106E-03   -0.25818E-04   776   0.687E-02    0.113E-01
DAV:  15    -0.741741536491E+03   -0.20552E-04   -0.41606E-04   832   0.291E-02    0.958E-02
DAV:  16    -0.741741542123E+03   -0.56317E-05   -0.34292E-05   760   0.138E-02    0.934E-02
DAV:  17    -0.741741542314E+03   -0.19059E-06   -0.17016E-06   472   0.538E-03
   1 F= -.74174154E+03 E0= -.74174154E+03  d E =-.505780E-27
```

```
  FREE ENERGIE OF THE ION-ELECTRON SYSTEM (eV)
  ---------------------------------------------------
  free  energy   TOTEN  =      -741.74154231 eV

  energy  without entropy=     -741.74154231  energy(sigma->0) =     -741.74154231
 POSITION                                       TOTAL-FORCE (eV/Angst)
 -----------------------------------------------------------------------------------
      2.59527      0.17170      2.61082         0.010363      0.013113      0.005321
     -2.57905     10.96152      7.82266        -0.003384     -0.017556      0.001741
     13.02081      0.14110     13.01782        -0.000648      0.004132     -0.000753
      1.90046      8.18274      0.11550         0.011469      0.001134      0.018773
      0.15216      8.28410      3.33530        -0.000503      0.001316     -0.021127
     10.58051      8.28263     13.76708        -0.001730     -0.001723     -0.016237
      8.56972      8.27787     10.31858        -0.014653     -0.000634     -0.020908
     -0.12257      8.21618      7.10593         0.000947      0.002954      0.015909
      7.13090      8.27677      5.34782         0.011457     -0.000220      0.022105
      7.82061      5.43820     13.06214         0.002583     -0.003893      0.006625
      7.87581      5.50898      2.59071         0.002649     -0.005686      0.009446
      7.79368      5.57396      7.88336         0.002684      0.014962      0.000071
     10.46087      2.77765      8.49394         0.000015     -0.000726      0.011069
      0.16793      2.81055      1.91160        -0.138532     -0.005708      0.003376
      7.17747      2.78252     10.47899         0.002386      0.000042     -0.000490
      3.27164      2.74524      0.05348         0.000816     -0.000307     -0.002505
      8.56950      2.81706      5.31212         0.001154     -0.000853      0.000564
     10.43080      2.81838     12.38170        -0.000123      0.001332     -0.015248
      2.69784     10.84239      2.54673        -0.001559     -0.018585      0.004191
      7.80884      0.13628      7.84453        -0.001402      0.004568     -0.000018
      2.65170     10.96657     13.04898        -0.004025     -0.017068      0.004200
      3.33632      8.30258     15.53382        -0.014475     -0.000898     -0.021959
      5.12726      8.19780      1.87801         0.001583      0.004302      0.014497
      5.11041      8.25865     12.32329         0.002245      0.002473      0.016715
      1.89714      8.26853     10.56060         0.012731      0.000731      0.022993
      5.34765      8.30897      8.55143        -0.000606     -0.002875     -0.016372
      3.35470      8.23105      5.09373        -0.012087     -0.000668     -0.019218
      2.63501      5.57645     13.02729         0.003120      0.015094     -0.000633
      2.63069      5.49603      2.62122         0.004992      0.011989      0.003955
      2.61994      5.43568      7.78480         0.001513     -0.004676      0.006471
      5.23555      2.79155      7.16917         0.002178     -0.000430     -0.016351
      5.10682      2.76577      3.29857         0.002829     -0.003130     -0.015484
      3.28211      2.80344     10.40096        -0.001147     -0.001619      0.001294
     12.33106      2.82621     15.56583         0.005596     -0.000058     -0.000183
      1.98092      2.74710      5.16044         0.012992      0.000321     -0.001054
      5.21550      2.74936     13.70661        -0.004019     -0.001612      0.012532
      7.83643      2.72803     13.09124         0.000374      0.005687     -0.000082
      7.83435      2.85251      7.87865        -0.000195     -0.002845     -0.000027
     13.05439      2.85767     12.99700         0.000996     -0.002646      0.000954
      2.61894      2.72521      7.79226        -0.000006      0.005077     -0.004007
      5.22490      0.08132     10.46374        -0.000012      0.000534      0.001177
      0.17290      0.04050      0.01328         0.000306     -0.001263     -0.000097
      5.05251      0.05457      5.26012        -0.000362     -0.001143     -0.000190
      0.09236      5.49338      5.16275        -0.000097      0.002734      0.000741
     10.37761      5.50408     15.64746         0.000454      0.001622     -0.000790
     10.44671      5.50932     10.41512         0.000603     -0.002234      0.000158
     10.41876      0.08528     10.46118         0.000890      0.000325     -0.000487
     10.46908      0.05765     15.62488        -0.000290      0.000721      0.001596
     10.45158      0.05530      5.28704        -0.000769     -0.000187      0.001388
      5.22134      5.49898      5.20352         0.001462     -0.002798      0.000681
      5.20778      5.50097     15.62003         0.002149     -0.001459      0.000102
      5.23914      5.51035     10.41799        -0.001496      0.001415     -0.000504
      7.84349      8.27322     13.05272         0.000606     -0.000895     -0.002279
      7.84832      2.69245      2.60443         0.045450      0.015540     -0.014308
     -2.58387      8.30658      2.61084        -0.002166     -0.006296     -0.005153
      2.61218      8.26895      7.82286        -0.000387     -0.000690     -0.003701
      7.83559      8.25776      7.83948        -0.000447      0.000485     -0.002023
      2.62612      8.26060     13.04391        -0.001024      0.001369     -0.000329
      2.62520      2.83732      2.60618         0.054290     -0.003354      0.014555
      2.63844      8.19155      2.60145         0.002264      0.000766     -0.000680
 -----------------------------------------------------------------------------------
    total drift:                                0.000729     -0.009034      0.006894
```

## Frequencies at the wave vectors that the supercell holds, in THz

Further known sources of error: the phonons' missing dipole–dipole term.
